# More states and competing phases in DFT: ZrTa2In3F23

DFT here is VASP in r²SCAN+rVV10.

TaInF6, as DFT relaxed it:
R-3; a 7.463, b 7.463, c 7.713, α 90.0, β 90.0, γ 120.0
Ta 3b 0.333 0.667 0.167
In 3a 0.667 0.333 0.333
F 18f 0.387 0.895 0.312
Ta has 6 F at 1.91 Å; In has 12 F at 2.87–3.14 Å.

The relaxation of TaInF6 on the coarser k-mesh, printed by the script:
step   energy/eV  volume/Å³  force/(eV/Å)  pressure/GPa  cycles
   1  -114.91077    128.602        0.0612        -0.452       8
   2   -114.9221    126.047         0.061        -0.088      10
   3  -114.92997    123.068        0.2592        -0.843      12
   4  -114.93743    123.778        0.0532         0.236      13
   5  -114.93869    123.852        0.0128         0.059      12
   6  -114.93844    124.105        0.0429        -0.129      17
   7  -114.93886    124.013        0.0075        -0.003      19

VASP's OSZICAR for TaInF6, on the final 5×5×5 k-mesh:
       N       E                     dE             d eps       ncg     rms          rms(c)
DAV:   1    -0.114958369750E+03   -0.11496E+03   -0.15909E+00  9336   0.140E+01    0.474E+01
DAV:   2    -0.114935000091E+03    0.23370E-01   -0.14855E-01 11464   0.596E+00    0.300E+01
DAV:   3    -0.114938211679E+03   -0.32116E-02   -0.17553E-02 10352   0.216E+00    0.184E-01
DAV:   4    -0.114938212403E+03   -0.72398E-06   -0.12060E-03 11184   0.674E-01    0.120E-01
DAV:   5    -0.114938204726E+03    0.76770E-05   -0.10662E-04 10224   0.194E-01    0.143E-01
DAV:   6    -0.114938203783E+03    0.94316E-06   -0.80804E-06  7304   0.401E-02
   1 F= -.11493820E+03 E0= -.11493820E+03  d E =-.375672E-33

ZrF4, as DFT relaxed it:
P21/c; a 5.561, b 5.583, c 7.955, α 90.0, β 106.5, γ 90.0
Zr 4e 0.788 0.330 0.330
F 4e 0.142 0.340 0.524
F 4e 0.002 0.537 0.207
F 4e 0.478 0.537 0.231
F 4e 0.682 0.247 0.548
Zr has 8 F at 2.04–2.19 Å.

The relaxation of ZrF4 on the coarser k-mesh, printed by the script:
step   energy/eV  volume/Å³  force/(eV/Å)  pressure/GPa  cycles
   1  -224.06791    240.546        0.0409        -1.168       9
   2   -224.0863    237.157        0.0163        -0.091      11
   3   -224.0866    236.813        0.0062         0.077      12

VASP's OSZICAR for ZrF4, on the final 5×4×3 k-mesh:
       N       E                     dE             d eps       ncg     rms          rms(c)
DAV:   1    -0.224345855399E+03   -0.22435E+03   -0.55392E+00  6734   0.155E+01    0.277E+00
DAV:   2    -0.224105993528E+03    0.23986E+00   -0.54236E-01  7680   0.696E+00    0.109E+00
DAV:   3    -0.224087871799E+03    0.18122E-01   -0.11693E-01  7512   0.152E+00    0.552E-01
DAV:   4    -0.224087398482E+03    0.47332E-03   -0.27667E-02  7824   0.141E+00    0.196E-01
DAV:   5    -0.224086858331E+03    0.54015E-03   -0.59795E-03  7680   0.648E-01    0.129E-01
DAV:   6    -0.224086606459E+03    0.25187E-03   -0.93875E-04  7696   0.281E-01    0.349E-02
DAV:   7    -0.224086584117E+03    0.22342E-04   -0.85853E-05  7720   0.669E-02    0.642E-03
DAV:   8    -0.224086581494E+03    0.26229E-05   -0.60052E-06  3232   0.159E-02
   1 F= -.22408658E+03 E0= -.22408658E+03  d E =-.457561E-12
